# Thermodynamic integration for S1: ZnSb12O19

Its self-consistent runs, the preliminary ones and those for corrections included. Energies and band edges depend on the program, functional, cutoff and k-points. VASP's pressures are less well converged than its energies
| Program | Functional | Cutoff (eV) | Cell | Å³/atom | k-points | Energy (eV) | Pressure (GPa) | Largest force (eV/Å) |
| --- | --- | --- | --- | --- | --- | --- | --- | --- |
| VASP | r2scan+rvv10 | 600 | Zn2Sb24O38 | 16.831 | 7 | −933.95775 | −0.054 | 0.0332 |
| VASP | r2scan+rvv10 | 600 | Zn4Sb48O76 | 17.556 | 3 | −1857.77475 | −1.639 | 3.1941 |
| VASP | r2scan+rvv10 | 600 | Zn4Sb48O76 | 17.365 | 3 | −1851.99874 | −1.699 | 5.0313 |
| VASP | r2scan+rvv10 | 600 | Zn2Sb24O38 | 21.516 | 4 | −908.14644 | 0.786 | 5.0848 |
| VASP | r2scan+rvv10 | 600 | Zn4Sb48O76 | 17.333 | 3 | −1849.87291 | −0.303 | 5.4074 |
| VASP | r2scan+rvv10 | 600 | Zn4Sb48O76 | 16.561 | 3 | −1858.68797 | 1.036 | 3.4135 |
| VASP | r2scan+rvv10 | 600 | Zn4Sb48O76 | 19.584 | 3 | −1823.30487 | −2.216 | 5.5763 |
| VASP | r2scan+rvv10 | 600 | Zn2Sb24O38 | 22.065 | 4 | −905.87254 | −0.168 | 5.3484 |
| VASP | r2scan+rvv10 | 600 | Zn4Sb48O76 | 18.102 | 3 | −1847.27438 | −2.526 | 3.8560 |
| VASP | r2scan+rvv10 | 600 | Zn4Sb48O76 | 21.633 | 3 | −1809.24983 | −1.774 | 6.6977 |
| VASP | r2scan+rvv10 | 600 | Zn4Sb48O76 | 24.535 | 3 | −1798.42451 | −2.195 | 6.8942 |
| VASP | r2scan+rvv10 | 600 | Zn2Sb24O38 | 16.333 | 4 | −931.91691 | 0.484 | 2.0479 |
| VASP | r2scan+rvv10 | 600 | Zn4Sb48O76 | 21.427 | 3 | −1804.46910 | −2.611 | 8.6323 |
| VASP | r2scan+rvv10 | 600 | Zn4Sb48O76 | 17.987 | 3 | −1838.51449 | −2.222 | 6.4144 |
